# Local structure and the atoms' vibrations: ScTl8FeBr12Cl2, polymorph S921

The nominal charges in ScTl8FeBr12Cl2 are Sc +3, Tl +1, Fe +3, Br -1 and Cl -1.

Local structure and the atoms' vibrations of polymorph S921: near contacts, from the learned potential's harmonic phonons
| Pair | Contacts in the primitive cell | Mean length (Å) | Static variance (Å²) | Thermal σ² at 20 K (Å²) | At 300 K | Range of lengths (Å) | Range of σ² at 300 K |
| --- | --- | --- | --- | --- | --- | --- | --- |
| Sc–Cl | 2 | 2.468 | 0.0000 | 0.0031 | 0.0058 | 2.462 to 2.473 | 0.0056 to 0.0059 |
| Tl–Cl | 8 | 3.272 | 0.0085 | 0.0061 | 0.0383 | 3.118 to 3.404 | 0.0255 to 0.0494 |
| Sc–Br | 4 | 2.647 | 0.0004 | 0.0028 | 0.0070 | 2.619 to 2.668 | 0.0062 to 0.0075 |
| Fe–Br | 6 | 2.550 | 0.0012 | 0.0031 | 0.0096 | 2.505 to 2.598 | 0.0072 to 0.0126 |
| Tl–Br | 56 | 3.414 | 0.0392 | 0.0055 | 0.0460 | 3.153 to 3.954 | 0.0203 to 0.1099 |
| Tl–Tl | 5 | 3.733 | 0.0120 | 0.0046 | 0.0447 | 3.644 to 3.892 | 0.0302 to 0.0616 |

The atoms' vibrations in S921, where β is the reduced partition function ratio for a nominal isotope one unit heavier than the element's mean mass
| Element | Kinetic energy at 300 K (meV) | Mean force constant (N/m) | 1000 ln β per mass unit at 300 K | At 600 K |
| --- | --- | --- | --- | --- |
| Cl | 40.84 | 59 | 2.19 | 0.56 |
| Sc | 42.81 | 147 | 3.39 | 0.86 |
| Fe | 41.01 | 100 | 1.52 | 0.38 |
| Br | 39.52 | 47 | 0.35 | 0.09 |
| Tl | 38.92 | 24 | 0.03 | 0.01 |

Limits and warnings
The motion is harmonic, so the peaks are symmetric. These values have no error bar of their own. In a shaken cell the potential's harmonic forces are 1.00 times r²SCAN+rVV10's (with parallel spins, and U = 2.50 eV on Fe, from the calculation of U), and σ² goes as the inverse square root of that ratio when cold and as its inverse when hot.
With the force constants interpolated between the supercell's own wave vectors, S921 has imaginary modes down to 0.06i THz, which are left out of any sum that meets them. At q = (−1/13, −1/13, −1/13) in the conventional cell's reciprocal axes, interpolation gives 0.06i THz, and a supercell that holds that wave vector gives 0.14 THz. So that mode is an artefact of the interpolation.
The potential has no spins, so magnetic order, its heat capacity and its coupling to the lattice are left out.
In S921 58% of the rms force at 600 K isn't harmonic, so its values at that temperature and above are rough.
For Tl in S921 48% of the rms force isn't harmonic at 300 K, so that element's motion is rough from there.
No separate long-range electric term is added to the phonons, so the splitting of longitudinal from transverse optical modes is missing at Γ and rough near it.
The Tl–Br shell has no clear end, as the next distance after 3.954 Å is 4.204 Å.

Wall time and hardware
The phonons, the pair distributions and the neutron spectra together, in the learned potential, for S921 (24 atoms in the cell): 8 s on one H100 and 20 CPU cores, both shared with up to five other calculations.
